# Self-consistent phonons for S38: Be2VBr8

Its self-consistent runs, the preliminary ones and those for corrections included. Energies and band edges depend on the cutoff and k-points, and different programs and functionals share no zero. A gap that is reported also takes in k-points off these meshes
| Program | Functional | Cutoff (eV) | Cell | Å³/atom | k-points | Energy (eV) | Band edges on its mesh (eV) | Pressure (GPa) | Largest force (eV/Å) |
| --- | --- | --- | --- | --- | --- | --- | --- | --- | --- |
| Our DFT code | r2scan+rvv10 (spin) | 500 | Be4V2Br16 | 30.113 | 8 | −50891.60682 | 1.6524 2.4276 | −0.109 | 0.1817 |
| Our DFT code | r2scan+rvv10 (spin) | 500 | Be4V2Br16 | 29.974 | 12 | −50891.66032 | 1.6904 2.5193 | 0.001 | 0.0009 |
| Our DFT code | r2scan+rvv10 (spin) | 500 | Be4V2Br16 | 29.974 | 34 | −50891.66032 | 1.6931 2.5160 | 0.001 | 0.0010 |
| Our DFT code | r2scan+rvv10 (spin) | 500 | Be4V2Br16 | 29.974 | 22 | −50891.66030 | 1.6909 2.5180 | 0.001 | 0.0009 |
| Our DFT code | r2scan+rvv10 (spin) | 500 | Be4V2Br16 | 29.974 | 24 | −50891.66031 | 1.6906 2.5184 | 0.001 | 0.0011 |
| Our DFT code | r2scan+rvv10 (spin) | 500 | Be8V4Br32 | 30.734 | 12 | −101781.08665 | 1.5730 2.1366 | −0.145 | 2.1369 |
| Our DFT code | r2scan+rvv10 (spin) | 500 | Be8V4Br32 | 30.734 | 12 | −101781.57843 |  | −0.274 | 1.4680 |
| Our DFT code | r2scan+rvv10 (spin) | 500 | Be8V4Br32 | 30.734 | 12 | −101781.38828 | 1.6762 2.1478 | 0.056 | 1.5129 |
| Our DFT code | r2scan+rvv10 (spin) | 500 | Be8V4Br32 | 30.734 | 12 | −101781.69989 | 1.4898 2.1948 | 0.250 | 2.1525 |
| Our DFT code | r2scan+rvv10 (spin) | 500 | Be8V4Br32 | 30.734 | 12 | −101781.58031 | 1.6214 2.3561 | −0.133 | 1.2109 |
| Our DFT code | r2scan+rvv10 (spin) | 500 | Be8V4Br32 | 30.734 | 12 | −101781.41121 | 1.5798 2.2543 | −0.268 | 2.4414 |
| Our DFT code | r2scan+rvv10 (spin) | 500 | Be8V4Br32 | 30.734 | 12 | −101780.93015 | 1.6815 2.1630 | −0.110 | 3.7484 |
| Our DFT code | r2scan+rvv10 (spin) | 500 | Be8V4Br32 | 30.734 | 12 | −101781.00876 |  | 0.341 | 2.0960 |
| Our DFT code | r2scan+rvv10 (spin) | 500 | Be8V4Br32 | 30.734 | 12 | −101781.50444 | 1.5246 2.1730 | −0.060 | 1.8936 |
| Our DFT code | r2scan+rvv10 (spin) | 500 | Be8V4Br32 | 30.734 | 12 | −101781.57808 | 1.5559 2.2306 | −0.229 | 1.8324 |
| Our DFT code | r2scan+rvv10 (spin) | 500 | Be8V4Br32 | 30.734 | 12 | −101781.63259 | 1.5366 2.1002 | 0.152 | 2.0171 |
| Our DFT code | r2scan+rvv10 (spin) | 500 | Be8V4Br32 | 30.734 | 12 | −101781.63576 | 1.4854 2.2106 | −0.593 | 1.2986 |
| Our DFT code | r2scan+rvv10 (spin) | 500 | Be8V4Br32 | 30.734 | 12 | −101781.23144 | 1.6091 2.3260 | −0.025 | 1.6540 |
| Our DFT code | r2scan+rvv10 (spin) | 500 | Be8V4Br32 | 30.734 | 12 | −101781.46337 | 1.6111 2.2088 | 0.153 | 1.4568 |
